# A search for the voltage window for F1-1: Sr2SnB12O21

Its self-consistent runs, the preliminary ones and those for corrections included. Energies and band edges depend on the cutoff and k-points, and different programs and functionals share no zero
| Program | Functional | Cutoff (eV) | Cell | Å³/atom | k-points | Energy (eV) | Pressure (GPa) | Largest force (eV/Å) |
| --- | --- | --- | --- | --- | --- | --- | --- | --- |
| VASP | r2scan+rvv10 (spin) | 500 | Sn2B8O14 | 8.520 | 12 | −245.70216 |  | 0.1431 |
| VASP | r2scan+rvv10 | 600 | Sn2B8O14 | 8.464 | 8 | −245.71317 | −0.072 | 0.0185 |
| VASP | r2scan+rvv10 | 600 | Sn2B8O14 | 8.464 | 27 | −245.71226 | −0.070 | 0.0182 |
| VASP | r2scan+rvv10 (spin) | 500 | Sr2B8O14 | 8.378 | 12 | −247.12057 |  | 0.0966 |
| VASP | r2scan+rvv10 | 600 | Sr2B8O14 | 8.302 | 8 | −247.12100 | −0.023 | 0.0155 |
| VASP | r2scan+rvv10 | 600 | Sr2B8O14 | 8.302 | 27 | −247.12127 | −0.022 | 0.0155 |
| VASP | r2scan+rvv10 (spin) | 500 | Sn2O4 | 12.091 | 15 | −83.33456 |  | 0.0493 |
| VASP | r2scan+rvv10 | 600 | Sn2O4 | 12.034 | 12 | −83.33603 | −0.226 | 0.0032 |
| VASP | r2scan+rvv10 | 600 | Sn2O4 | 12.034 | 42 | −83.34061 | −0.148 | 0.0051 |
| VASP | r2scan+rvv10 (spin) | 500 | Li2B2O4 | 7.118 | 12 | −66.55183 |  | 0.0980 |
| VASP | r2scan+rvv10 | 600 | Li2B2O4 | 7.097 | 12 | −66.55927 | 0.023 | 0.0046 |
| VASP | r2scan+rvv10 | 600 | Li2B2O4 | 7.097 | 40 | −66.55925 | −0.016 | 0.0045 |
| VASP | r2scan+rvv10 (spin) | 500 | Li6B14O24 | 9.318 | 7 | −380.03826 |  | 0.1083 |
| VASP | r2scan+rvv10 | 600 | Li6B14O24 | 9.211 | 7 | −380.11210 | 0.009 | 0.0147 |
| VASP | r2scan+rvv10 | 600 | Li6B14O24 | 9.211 | 31 | −380.11199 | −0.108 | 0.0257 |
